# A pull to the peak of the stress for S9: RbYbAu3

Its self-consistent runs, the preliminary ones and those for corrections included. Energies and band edges depend on the cutoff and k-points, and different programs and functionals share no zero
| Program | Functional | Cutoff (eV) | Cell | Å³/atom | k-points | Energy (eV) | Pressure (GPa) | Largest force (eV/Å) |
| --- | --- | --- | --- | --- | --- | --- | --- | --- |
| Our DFT code | r2scan+rvv10 | 500 | Rb2Yb2Au6 | 30.467 | 68 | −113127.58008 | 0.001 | 0.0003 |
| Our DFT code | r2scan+rvv10 | 500 | Rb2Yb2Au6 | 30.466 | 178 | −113127.58785 | 0.002 | 0.0022 |
| Our DFT code | r2scan+rvv10 | 500 | Rb2Yb2Au6 | 30.598 | 142 | −113127.57780 | −0.294 | 0.0007 |
| Our DFT code | r2scan+rvv10 | 500 | Rb2Yb2Au6 | 30.905 | 142 | −113127.56559 | −0.709 | 0.0006 |
| Our DFT code | r2scan+rvv10 | 500 | Rb2Yb2Au6 | 30.905 | 142 | −113127.57678 | −0.357 | 0.0007 |
| Our DFT code | r2scan+rvv10 | 500 | Rb2Yb2Au6 | 30.597 | 142 | −113127.57639 | −0.350 | 0.0006 |
| Our DFT code | r2scan+rvv10 | 500 | Rb2Yb2Au6 | 30.597 | 142 | −113127.57729 | −0.291 | 0.0002 |
| Our DFT code | r2scan+rvv10 | 500 | Rb2Yb2Au6 | 30.597 | 142 | −113127.57536 | −0.298 | 0.0010 |
| Our DFT code | r2scan+rvv10 | 500 | Rb2Yb2Au6 | 30.542 | 142 | −113127.57891 | −0.147 | 0.0003 |
| Our DFT code | r2scan+rvv10 | 500 | Rb2Yb2Au6 | 30.563 | 142 | −113127.57892 | −0.153 | 0.0007 |
| Our DFT code | r2scan+rvv10 | 500 | Rb2Yb2Au6 | 30.820 | 142 | −113127.51858 | −0.609 | 0.0004 |
| Our DFT code | r2scan+rvv10 | 500 | Rb2Yb2Au6 | 30.872 | 142 | −113127.51910 | −0.574 | 0.0008 |
| Our DFT code | r2scan+rvv10 | 500 | Rb2Yb2Au6 | 30.783 | 142 | −113127.51985 | −0.536 | 0.0003 |
| Our DFT code | r2scan+rvv10 | 500 | Rb2Yb2Au6 | 30.759 | 142 | −113127.51994 | −0.532 | 0.0007 |
| Our DFT code | r2scan+rvv10 | 500 | Rb2Yb2Au6 | 30.960 | 142 | −113127.36544 | −1.068 | 0.0019 |
| Our DFT code | r2scan+rvv10 | 500 | Rb2Yb2Au6 | 31.009 | 142 | −113127.37241 | −0.922 | 0.0019 |
| Our DFT code | r2scan+rvv10 | 500 | Rb2Yb2Au6 | 30.910 | 142 | −113127.37743 | −0.554 | 0.0002 |
| Our DFT code | r2scan+rvv10 | 500 | Rb2Yb2Au6 | 30.860 | 142 | −113127.37797 | −0.630 | 0.0016 |
| Our DFT code | r2scan+rvv10 | 500 | Rb2Yb2Au6 | 30.873 | 142 | −113127.37800 | −0.631 | 0.0011 |
| Our DFT code | r2scan+rvv10 | 500 | Rb2Yb2Au6 | 30.861 | 142 | −113127.23330 | −0.705 | 0.0003 |
| Our DFT code | r2scan+rvv10 | 500 | Rb2Yb2Au6 | 30.905 | 142 | −113127.23428 | −0.773 | 0.0006 |
| Our DFT code | r2scan+rvv10 | 500 | Rb2Yb2Au6 | 30.811 | 142 | −113127.05378 | −0.919 | 0.0004 |
| Our DFT code | r2scan+rvv10 | 500 | Rb2Yb2Au6 | 30.798 | 142 | −113127.05428 | −1.006 | 0.0003 |
| Our DFT code | r2scan+rvv10 | 500 | Rb2Yb2Au6 | 30.860 | 142 | −113127.05431 | −1.018 | 0.0007 |
| Our DFT code | r2scan+rvv10 | 500 | Rb2Yb2Au6 | 30.714 | 142 | −113126.82304 | −1.157 | 0.0020 |
| Our DFT code | r2scan+rvv10 | 500 | Rb2Yb2Au6 | 30.970 | 142 | −113126.82602 | −1.379 | 0.0057 |
| Our DFT code | r2scan+rvv10 | 500 | Rb2Yb2Au6 | 30.925 | 142 | −113126.82577 | −1.328 | 0.0036 |
| Our DFT code | r2scan+rvv10 | 500 | Rb2Yb2Au6 | 30.899 | 142 | −113126.82596 | −1.329 | 0.0069 |
| Our DFT code | r2scan+rvv10 | 500 | Rb2Yb2Au6 | 30.823 | 142 | −113126.82599 | −1.299 | 0.0009 |
| Our DFT code | r2scan+rvv10 | 500 | Rb2Yb2Au6 | 30.895 | 142 | −113126.82598 | −1.327 | 0.0007 |
| Our DFT code | r2scan+rvv10 | 500 | Rb2Yb2Au6 | 30.914 | 142 | −113126.82595 | −1.335 | 0.0066 |
| Our DFT code | r2scan+rvv10 | 500 | Rb2Yb2Au6 | 30.899 | 142 | −113126.82605 | −1.325 | 0.0014 |
| Our DFT code | r2scan+rvv10 | 500 | Rb2Yb2Au6 | 30.862 | 142 | −113126.53445 | −1.383 | 0.0058 |
| Our DFT code | r2scan+rvv10 | 500 | Rb2Yb2Au6 | 31.176 | 142 | −113126.54206 | −1.655 | 0.0043 |
| Our DFT code | r2scan+rvv10 | 500 | Rb2Yb2Au6 | 31.132 | 142 | −113126.54173 | −1.630 | 0.0068 |
| Our DFT code | r2scan+rvv10 | 500 | Rb2Yb2Au6 | 31.065 | 142 | −113126.54168 | −1.597 | 0.0066 |
| Our DFT code | r2scan+rvv10 | 500 | Rb2Yb2Au6 | 31.183 | 142 | −113126.22784 | −1.597 | 0.0035 |
| Our DFT code | r2scan+rvv10 | 500 | Rb2Yb2Au6 | 31.332 | 142 | −113126.22952 | −1.710 | 0.0063 |
| Our DFT code | r2scan+rvv10 | 500 | Rb2Yb2Au6 | 31.316 | 142 | −113126.22945 | −1.698 | 0.0065 |
| Our DFT code | r2scan+rvv10 | 500 | Rb2Yb2Au6 | 31.527 | 142 | −113125.93026 | −1.473 | 0.0026 |
| Our DFT code | r2scan+rvv10 | 500 | Rb2Yb2Au6 | 31.574 | 142 | −113125.93178 | −1.518 | 0.0051 |
| Our DFT code | r2scan+rvv10 | 500 | Rb2Yb2Au6 | 31.542 | 142 | −113125.93426 | −1.531 | 0.0097 |
| Our DFT code | r2scan+rvv10 | 500 | Rb2Yb2Au6 | 31.485 | 142 | −113125.93536 | −1.516 | 0.0033 |
| Our DFT code | r2scan+rvv10 | 500 | Rb2Yb2Au6 | 31.196 | 142 | −113126.38656 | −1.689 | 0.0037 |
| Our DFT code | r2scan+rvv10 | 500 | Rb2Yb2Au6 | 31.407 | 142 | −113126.07749 | −1.672 | 0.0082 |
